# A search for the first reaction for S1: Mn3Sn2SO9

Its self-consistent runs, the preliminary ones and those for corrections included. Energies and band edges depend on the cutoff and k-points, and different programs and functionals share no zero
| Program | Functional | Cutoff (eV) | Cell | Å³/atom | k-points | Energy (eV) | Pressure (GPa) | Largest force (eV/Å) |
| --- | --- | --- | --- | --- | --- | --- | --- | --- |
| VASP | r2scan+rvv10 (spin) | 500 | Mn16O24 | 10.415 | 4 | −453.12808 |  | 4.1524 |
| VASP | r2scan+rvv10 (spin) | 600 | Mn16O24 | 10.373 | 4 | −480.54117 | −0.029 | 0.0261 |
| VASP | r2scan+rvv10 (spin) | 500 | Mn16O24 | 10.373 | 7 | −478.94469 |  | 0.3851 |
| VASP | r2scan+rvv10 (spin) | 500 | Mn16O24 | 10.373 | 7 | −480.37016 |  | 0.0351 |
| VASP | r2scan+rvv10 (spin) | 500 | Mn16O24 | 10.373 | 14 | −479.34915 |  | 0.3776 |
| VASP | r2scan+rvv10 (spin) | 600 | Mn16O24 | 10.334 | 10 | −479.89244 | −0.001 | 0.0186 |
| VASP | r2scan+rvv10 (spin) | 600 | Mn16O24 | 10.373 | 11 | −480.52871 | −0.056 | 0.0249 |
| VASP | r2scan+rvv10 (spin) | 600 | Mn16O24 | 10.334 | 21 | −479.89214 | 0.018 | 0.0180 |
| VASP | r2scan+rvv10 (spin) | 500 | Mn1S2 | 19.612 | 17 | −34.07931 |  | 0.0379 |
| VASP | r2scan+rvv10 (spin) | 600 | Mn1S2 | 18.336 | 17 | −34.11608 | −0.089 | 0.0013 |
| VASP | r2scan+rvv10 (spin) | 600 | Mn1S2 | 18.296 | 24 | −34.11694 | 0.001 | 0.0048 |
| VASP | r2scan+rvv10 (spin) | 600 | Mn1S2 | 18.296 | 69 | −34.12774 | −0.049 | 0.0078 |
| VASP | r2scan+rvv10 (spin) | 500 | Mn2S4 | 18.296 | 34 | −68.14546 |  | 0.1055 |
| VASP | r2scan+rvv10 (spin) | 500 | Mn1S2 | 18.296 | 29 | −34.11404 |  | 0.0067 |
| VASP | r2scan+rvv10 (spin) | 500 | Mn1S2 | 18.296 | 28 | −34.11141 |  | 0.0088 |
| VASP | r2scan+rvv10 (spin) | 500 | Mn2S4 | 18.296 | 16 | −68.22315 |  | 0.0239 |
| VASP | r2scan+rvv10 (spin) | 500 | Mn2S4 | 18.296 | 36 | −68.14168 |  | 0.1007 |
| VASP | r2scan+rvv10 (spin) | 500 | Mn4S8 | 18.296 | 8 | −136.44601 |  | 0.0182 |
| VASP | r2scan+rvv10 (spin) | 600 | Mn1S2 | 18.296 | 56 | −34.12763 | −0.041 | 0.0070 |
| VASP | r2scan+rvv10 (spin) | 500 | Mn1S2 | 19.612 | 54 | −34.09372 |  | 0.0431 |
| VASP | r2scan+rvv10 (spin) | 500 | Mn2S4 | 19.612 | 92 | −68.11306 |  | 0.1629 |
| VASP | r2scan+rvv10 (spin) | 500 | Mn1S2 | 19.612 | 69 | −34.09368 |  | 0.0434 |
| VASP | r2scan+rvv10 (spin) | 500 | Sn2O4 | 12.091 | 15 | −83.33456 |  | 0.0493 |
| VASP | r2scan+rvv10 | 600 | Sn2O4 | 12.022 | 12 | −83.33614 | −0.017 | 0.0026 |
| VASP | r2scan+rvv10 | 600 | Sn2O4 | 12.022 | 42 | −83.34061 | 0.068 | 0.0047 |
| VASP | r2scan+rvv10 (spin) | 500 | Mn4S4O16 | 12.329 | 9 | −229.85658 |  | 0.2133 |
| VASP | r2scan+rvv10 (spin) | 600 | Mn4S4O16 | 12.118 | 6 | −230.04717 | −0.018 | 0.0132 |
| VASP | r2scan+rvv10 (spin) | 500 | Mn4S4O16 | 12.118 | 9 | −229.92734 |  | 0.0521 |
| VASP | r2scan+rvv10 (spin) | 500 | Mn4S4O16 | 12.118 | 9 | −229.89858 |  | 0.0365 |
| VASP | r2scan+rvv10 (spin) | 500 | Mn4S4O16 | 12.118 | 9 | −229.91688 |  | 0.0459 |
| VASP | r2scan+rvv10 (spin) | 500 | Mn4S4O16 | 12.118 | 9 | −229.94240 |  | 0.0603 |
| VASP | r2scan+rvv10 (spin) | 600 | Mn4S4O16 | 12.118 | 24 | −230.09184 | −0.092 | 0.0395 |
| VASP | r2scan+rvv10 (spin) | 500 | Ca10F5 | 28.522 | 6 | −161.09037 |  | 0.1512 |
| VASP | r2scan+rvv10 (spin) | 600 | Ca10F5 | 28.148 | 13 | −161.16104 | 0.003 | 0.0231 |
| VASP | r2scan+rvv10 | 500 | Ca10F5 | 28.148 | 21 | −160.84770 |  | 0.0907 |
| VASP | r2scan+rvv10 (spin) | 500 | Ca10F5 | 28.148 | 21 | −161.13128 |  | 0.0381 |
| VASP | r2scan+rvv10 (spin) | 600 | Ca10F5 | 28.148 | 36 | −161.15324 | −0.019 | 0.0397 |
| VASP | r2scan+rvv10 (spin) | 500 | Ca2F6 | 11.819 | 18 | −65.28829 |  | 0.0969 |
| VASP | r2scan+rvv10 (spin) | 600 | Ca2F6 | 11.754 | 32 | −65.27925 | −0.020 | 0.0066 |
| VASP | r2scan+rvv10 | 500 | Ca2F6 | 11.754 | 48 | −65.31796 |  | 0.0133 |
| VASP | r2scan+rvv10 (spin) | 500 | Ca2F6 | 11.754 | 48 | −65.28390 |  | 0.0110 |
| VASP | r2scan+rvv10 (spin) | 500 | Ca2F6 | 11.754 | 48 | −65.28541 |  | 0.0081 |
| VASP | r2scan+rvv10 (spin) | 500 | Ca2F6 | 11.754 | 48 | −65.31796 |  | 0.0141 |
| VASP | r2scan+rvv10 (spin) | 500 | Ca4F12 | 11.754 | 42 | −130.63603 |  | 0.0121 |
| VASP | r2scan+rvv10 (spin) | 500 | Ca2F6 | 11.754 | 53 | −65.28646 |  | 0.0108 |
| VASP | r2scan+rvv10 (spin) | 500 | Ca4F12 | 11.754 | 28 | −130.64431 |  | 0.0169 |
| VASP | r2scan+rvv10 | 600 | Ca2F6 | 11.754 | 138 | −65.28955 | −0.586 | 0.0094 |
| VASP | r2scan+rvv10 (spin) | 500 | Ca1F2 | 13.533 | 10 | −30.16720 |  | 0.0000 |
| VASP | r2scan+rvv10 | 600 | Ca1F2 | 13.219 | 8 | −30.17696 | 0.033 | 0.0000 |
| VASP | r2scan+rvv10 | 600 | Ca1F2 | 13.219 | 29 | −30.17706 | 0.017 | 0.0000 |
| VASP | r2scan+rvv10 (spin) | 500 | Ca4F8 | 12.305 | 12 | −120.42224 |  | 0.0464 |
| VASP | r2scan+rvv10 | 600 | Ca4F8 | 12.062 | 10 | −120.42164 | −0.067 | 0.0078 |
| VASP | r2scan+rvv10 | 600 | Ca4F8 | 12.062 | 36 | −120.42181 | −0.007 | 0.0057 |
| VASP | r2scan+rvv10 (spin) | 500 | Ca2F4 | 15.940 | 12 | −59.77253 |  | 0.0643 |
| VASP | r2scan+rvv10 | 600 | Ca2F4 | 15.615 | 9 | −59.76114 | 0.026 | 0.0021 |
| VASP | r2scan+rvv10 | 600 | Ca2F4 | 15.615 | 33 | −59.76117 | 0.016 | 0.0021 |
| VASP | r2scan+rvv10 (spin) | 500 | Ca4Mn1F10 | 13.069 | 5 | −150.93340 |  | 0.1021 |
| VASP | r2scan+rvv10 (spin) | 600 | Ca4Mn1F10 | 12.837 | 4 | −150.96684 | 0.021 | 0.0033 |
| VASP | r2scan+rvv10 (spin) | 500 | Ca8Mn2F20 | 12.837 | 21 | −301.93680 |  | 0.0344 |
| VASP | r2scan+rvv10 (spin) | 500 | Ca4Mn1F10 | 12.837 | 20 | −150.95939 |  | 0.0129 |
| VASP | r2scan+rvv10 (spin) | 500 | Ca4Mn1F10 | 12.837 | 5 | −150.95880 |  | 0.0137 |
| VASP | r2scan+rvv10 (spin) | 600 | Ca4Mn1F10 | 12.837 | 20 | −150.96684 | −0.023 | 0.0050 |
| VASP | r2scan+rvv10 (spin) | 500 | Ca2S2O8 | 12.693 | 12 | −114.36569 |  | 0.0660 |
| VASP | r2scan+rvv10 | 600 | Ca2S2O8 | 12.461 | 12 | −114.44794 | 0.017 | 0.0021 |
| VASP | r2scan+rvv10 | 600 | Ca2S2O8 | 12.461 | 32 | −114.44789 | −0.066 | 0.0023 |
| VASP | r2scan+rvv10 (spin) | 500 | Mn2F4 | 13.054 | 12 | −60.77166 |  | 0.0052 |
| VASP | r2scan+rvv10 (spin) | 600 | Mn2F4 | 12.962 | 12 | −60.76404 | −0.028 | 0.0033 |
| VASP | r2scan+rvv10 (spin) | 500 | Mn2F4 | 12.962 | 12 | −60.83609 |  | 0.0489 |
| VASP | r2scan+rvv10 (spin) | 500 | Mn2F4 | 12.962 | 12 | −60.77121 |  | 0.0065 |
| VASP | r2scan+rvv10 (spin) | 500 | Mn4F8 | 12.962 | 6 | −121.60784 |  | 0.0743 |
| VASP | r2scan+rvv10 (spin) | 500 | Mn4F8 | 12.962 | 14 | −121.60605 |  | 0.0508 |
| VASP | r2scan+rvv10 (spin) | 500 | Mn2F4 | 12.962 | 16 | −60.77453 |  | 0.0072 |
| VASP | r2scan+rvv10 (spin) | 500 | Mn4F8 | 12.962 | 9 | −121.54481 |  | 0.0379 |
| VASP | r2scan+rvv10 (spin) | 500 | Mn2F4 | 12.962 | 15 | −60.77092 |  | 0.0069 |
| VASP | r2scan+rvv10 (spin) | 600 | Mn2F4 | 12.962 | 36 | −60.82879 | −0.723 | 0.0454 |
| VASP | r2scan+rvv10 (spin) | 500 | Mn6O8 | 11.164 | 8 | −171.78652 |  | 0.0314 |
| VASP | r2scan+rvv10 (spin) | 600 | Mn6O8 | 11.203 | 8 | −171.84265 | −0.045 | 0.0087 |
| VASP | r2scan+rvv10 (spin) | 600 | Mn6O8 | 11.203 | 21 | −171.84266 | −0.047 | 0.0091 |
| VASP | r2scan+rvv10 (spin) | 500 | Mn6O8 | 11.203 | 12 | −172.09129 |  | 0.2439 |
| VASP | r2scan+rvv10 (spin) | 500 | Mn6O8 | 11.203 | 12 | −171.78901 |  | 0.0216 |
| VASP | r2scan+rvv10 (spin) | 500 | Mn6O8 | 11.203 | 12 | −172.17919 |  | 0.1268 |
| VASP | r2scan+rvv10 (spin) | 500 | Mn6O8 | 11.203 | 18 | −172.27455 |  | 0.2001 |
| VASP | r2scan+rvv10 (spin) | 600 | Mn6O8 | 11.008 | 8 | −172.36943 | 0.025 | 0.0119 |
| VASP | r2scan+rvv10 (spin) | 500 | Ca2Mn2F8 | 13.036 | 14 | −121.04194 |  | 0.0434 |
| VASP | r2scan+rvv10 (spin) | 600 | Ca2Mn2F8 | 12.816 | 10 | −121.05942 | 0.039 | 0.0034 |
| VASP | r2scan+rvv10 (spin) | 500 | Ca2Mn2F8 | 12.816 | 14 | −121.05727 |  | 0.0219 |
| VASP | r2scan+rvv10 (spin) | 500 | Ca2Mn2F8 | 12.816 | 14 | −121.05767 |  | 0.0072 |
| VASP | r2scan+rvv10 (spin) | 500 | Ca4Mn4F16 | 12.816 | 10 | −242.11910 |  | 0.0161 |
| VASP | r2scan+rvv10 (spin) | 500 | Ca2Mn2F8 | 12.816 | 14 | −121.05175 |  | 0.0061 |
| VASP | r2scan+rvv10 (spin) | 600 | Ca2Mn2F8 | 12.816 | 48 | −121.06075 | 0.006 | 0.0033 |
| VASP | r2scan+rvv10 (spin) | 500 | Ca4S4O16 | 11.866 | 10 | −228.58282 |  | 0.1379 |
| VASP | r2scan+rvv10 | 600 | Ca4S4O16 | 11.641 | 6 | −228.72904 | 0.054 | 0.0092 |
| VASP | r2scan+rvv10 | 600 | Ca4S4O16 | 11.641 | 26 | −228.72917 | −0.042 | 0.0094 |
